# The study of a defect in HSE06 for F1-1: Sr2CdSi6Pb3O18

Its self-consistent runs, the preliminary ones and those for corrections included. Energies and band edges depend on the cutoff and k-points, and different programs and functionals share no zero. A gap that is reported also takes in k-points off these meshes
| Program | Functional | Cutoff (eV) | Cell | Å³/atom | k-points | Energy (eV) | Band edges on its mesh (eV) | Pressure (GPa) | Largest force (eV/Å) |
| --- | --- | --- | --- | --- | --- | --- | --- | --- | --- |
| Our DFT code | r2scan+rvv10 | 500 | Sr4Pb6Cd2Si12O36 | 13.838 | 7 | −130441.27099 | 6.2788 10.4935 | −0.186 | 0.0589 |
| Our DFT code | r2scan+rvv10 | 500 | Sr4Pb6Cd2Si12O36 | 13.826 | 7 | −130441.27403 | 6.3005 10.5118 | −0.005 | 0.0033 |
| Our DFT code | r2scan+rvv10 | 500 | Sr4Pb6Cd2Si12O36 | 13.826 | 31 | −130441.27406 | 6.3167 10.4929 | −0.005 | 0.0033 |
| Our DFT code | r2scan (the frozen core as stored) | 500 | Sr4Pb6Cd2Si12O36 | 13.826 | 7 | −130486.01197 | 6.3147 10.5854 | 0.904 | 0.0870 |
| Our DFT code | r2scan (the frozen core as stored) | 500 | Sr4Pb6Cd2Si12O36 | 13.826 | 31 | −130486.01200 | 6.3308 10.5667 | 0.904 | 0.0870 |
| Our DFT code | r2scan (the frozen core as stored) | 500 | Sr4Pb6Cd2Si12O36 | 13.826 | 31 | −130486.01200 | 6.3308 10.5667 |  |  |
| Our DFT code | hse06 (the frozen core as stored) | 500 | Sr4Pb6Cd2Si12O36 | 13.826 | 6 | −130278.84872 | 5.7757 10.8500 |  |  |
| Our DFT code | r2scan (the frozen core as stored) | 500 | Sr4Pb6Cd2Si12O36 | 13.826 | 19 | −130486.01200 | 6.3331 10.5641 | 0.904 | 0.0870 |
| VASP | r2scan | 420 | Sr4Pb6Cd2Si12O36 | 13.826 | 19 | −919.39056 |  | −0.566 | 0.0631 |
| VASP | r2scan+rvv10 | 420 | Sr4Pb6Cd2Si12O36 | 13.826 | 19 | −907.78362 |  | −1.539 | 0.0846 |
| Our DFT code | r2scan | 500 | Sr4Pb6Cd2Si12O36 | 13.826 | 7 | −130486.01241 | 6.3177 10.5882 | 1.052 | 0.0541 |
| Our DFT code | r2scan | 500 | Sr4Pb6Cd2Si12O36 | 13.826 | 31 | −130486.01244 | 6.3338 10.5694 | 1.052 | 0.0541 |
| Our DFT code | r2scan | 500 | Sr4Pb6Cd2Si12O36 | 13.826 | 7 | −130486.01241 | 6.3177 10.5882 |  |  |

Its other runs
| Program | Run | Functional | Cutoff or basis | Atoms | k-mesh | Charge | Energy (eV) | Levels round the gap (eV) |
| --- | --- | --- | --- | --- | --- | --- | --- | --- |
| VASP | supercell | pbesol | 300 eV | 120 | one point |  | −876.31190 | 2.796 2.836 6.809 6.823 |
| VASP | supercell | pbesol | 300 eV | 119 | one point | +2 | −875.53943 | 2.781 2.856 6.022 6.588 |
| VASP | supercell | pbesol | 300 eV | 119 | one point | +2 | −874.74864 | 2.808 2.876 5.391 5.986 |
| VASP | supercell | pbesol | 300 eV | 119 | one point | +2 | −873.99581 | 2.768 2.852 5.861 6.706 |
| VASP | supercell | pbesol | 300 eV | 119 | one point |  | −866.05166 | 2.795 3.601 6.436 6.695 |
| VASP | supercell | pbesol | 300 eV | 119 | one point | -2 | −853.79484 | 3.751 5.587 6.315 6.687 |
| VASP | supercell | pbesol | 300 eV | 119 | one point | -4 | −841.98712 | 5.245 5.686 6.519 6.707 |
| VASP | supercell | pbesol | 300 eV | 119 | one point |  | −864.68280 | 2.799 4.367 6.397 6.666 |
| VASP | supercell | pbesol | 300 eV | 119 | one point | -3 | −847.92384 | 5.308 5.657 6.650 6.749; 3.862 5.399 6.197 6.657 |
| VASP | supercell | pbesol | 300 eV | 119 | one point | -3 | −847.94306 | 5.287 5.656 6.448 6.694; 3.719 5.307 6.261 6.540 |
| VASP | supercell | pbesol | 300 eV | 119 | one point | -3 | −847.92449 | 5.299 5.643 6.648 6.745; 3.857 5.391 6.184 6.655 |
| VASP | supercell | pbesol | 300 eV | 119 | one point | -1 | −859.91981 | 3.739 5.933 6.656 6.731; 2.758 3.883 6.511 6.695 |
| VASP | supercell | pbesol | 300 eV | 119 | one point | -1 | −859.92023 | 3.747 5.917 6.657 6.731; 2.762 3.889 6.502 6.694 |
| VASP | supercell | pbesol | 300 eV | 119 | one point | -1 | −859.92052 | 3.746 5.924 6.658 6.731; 2.762 3.890 6.508 6.695 |
| VASP | supercell | pbesol | 300 eV | 119 | one point | +1 | −869.83369 | 2.832 5.315 6.492 6.622; 2.769 2.833 5.845 6.583 |
| VASP | supercell | pbesol | 300 eV | 119 | one point | +1 | −870.02589 | 2.820 3.284 6.233 6.784; 2.760 2.821 4.610 6.401 |
| VASP | supercell | pbesol | 300 eV | 119 | one point | +1 | −869.83399 | 2.829 5.297 6.487 6.621; 2.764 2.830 5.829 6.576 |
| VASP | supercell | r2scan+rvv10 | 420 eV | 120 | one point |  | −1815.56431 | 2.802 2.839 7.213 7.258 |
| VASP | supercell | r2scan+rvv10 | 420 eV | 119 | one point | +2 | −1814.27362 | 2.809 2.886 6.413 6.940 |
| VASP | supercell | r2scan+rvv10 | 420 eV | 119 | one point |  | −1804.25846 | 2.817 3.781 6.786 7.131 |
| VASP | supercell | r2scan+rvv10 | 420 eV | 119 | one point | -2 | −1791.61257 | 3.885 5.619 6.613 7.043 |
| VASP | supercell | r2scan+rvv10 | 420 eV | 119 | one point | -4 | −1779.36465 | 5.379 5.840 6.952 7.105 |
| VASP | supercell | r2scan+rvv10 | 420 eV | 119 | one point | -3 | −1785.66954 | 5.417 5.679 6.854 7.069; 3.865 5.438 6.708 6.975 |
| VASP | supercell | r2scan+rvv10 | 420 eV | 119 | one point | -1 | −1797.98659 | 3.916 5.950 7.073 7.127; 2.783 4.123 6.978 7.106 |
| VASP | supercell | r2scan+rvv10 | 420 eV | 119 | one point | +1 | −1808.64650 | 2.848 3.238 6.576 7.202; 2.790 2.849 5.272 6.791 |
| VASP | supercell | pbesol | 300 eV | 120 | one point |  | −876.31169 | 2.798 2.839 6.807 6.827 |
| VASP | supercell | hse06 | 420 eV | 119 | one point | +2 | −1025.30406 | 2.270 2.347 6.789 7.271 |
| VASP | supercell | hse06 | 420 eV | 120 | one point |  | −1027.40259 | 2.261 2.301 7.536 7.570 |
| VASP | supercell | hse06 | 420 eV | 119 | one point | +1 | −1019.41778 | 2.312 2.796 6.850 7.516; 2.252 2.314 5.460 7.084 |
| VASP | supercell | hse06 | 420 eV | 119 | one point |  | −1015.05561 | 2.280 3.414 7.065 7.421 |
| VASP | supercell | hse06 | 420 eV | 119 | one point | -1 | −1008.67735 | 3.498 5.765 7.354 7.444; 2.241 3.747 7.243 7.399 |
| VASP | supercell | hse06 | 420 eV | 119 | one point | -2 | −1002.32753 | 3.511 5.433 6.889 7.353 |
| VASP | supercell | hse06 | 420 eV | 119 | one point | -3 | −996.26511 | 5.218 5.489 7.099 7.389; 3.501 5.241 6.965 7.254 |
| VASP | supercell | hse06 | 420 eV | 119 | one point | -4 | −989.93877 | 5.167 5.695 7.197 7.410 |
